# Powder patterns and thermal motion: KGdAl8O14, polymorph F2

DFT here is VASP in r²SCAN+rVV10.

The nominal charges in KGdAl8O14 are K +1, Gd +3, Al +3 and O -2.

Conventional cell of ordering F2-1 at 300 K, from DFT's static cell and the learned potential's expansion by zero-point and thermal motion together
Polymorph F2 is an ensemble of orderings. Patterns were simulated for ordering F2-1 (C2, 48 atoms) and ordering F2-2 (Cm, 48 atoms), which stand for 90% and 10% of its weight at 300 K, each for itself and for any uncalculated orderings that are assigned to it. The drawn pattern is their sum with those weights. Each is a periodic ordering, so disorder within a crystal isn't included. The tables here are for ordering F2-1 alone.
| Space group | a (Å) | b | c | α (°) | β | γ |
| --- | --- | --- | --- | --- | --- | --- |
| C2 | 26.526 | 8.416 | 4.856 | 90.0 | 100.3 | 90.0 |

Its highest X-ray peaks from 2θ = 3.1° to 70°, simulated for a wavelength of 1.5406 Å and lines 0.12° wide, each given by the reflection that adds the most at its top, and how far the learned potential's own cell would shift that
| h k l | d (Å) | 2θ (°) | Peak's height (highest = 100) | Shift in 2θ (°) |
| --- | --- | --- | --- | --- |
| 1 1 0 | 8.010 | 11.04 | 70 | 0.01 |
| 3 1 0 | 6.048 | 14.63 | 38 | 0.02 |
| 1 1 −1 | 4.206 | 21.10 | 97 | 0.02 |
| 4 2 0 | 3.536 | 25.16 | 100 | 0.03 |
| 8 2 0 | 2.578 | 34.77 | 99 | 0.05 |
| 1 3 −1 | 2.429 | 36.98 | 84 | 0.04 |

Mean square displacements in ordering F2-1 at 300 K, in the learned potential (Å²)
| O | Al | K | Gd |
| --- | --- | --- | --- |
| 0.0060 | 0.0035 | 0.0104 | 0.0088 |

Limits and warnings
Texture, absorption, anomalous scattering and diffuse scattering are left out.
No thermal factors or expansion could be calculated for ordering F2-2, since too many of its interpolated phonons in the learned potential are imaginary.
Each ordering is periodic, so lines that come only from its order would be weaker, broader or absent in a disordered sample.
The neutron pattern is the nuclei's alone, with no magnetic lines.
Neutrons are strongly absorbed by natural Gd, and that absorption is left out.
For Gd in ordering F2-1 53% of the rms force isn't harmonic at 600 K, so that element's motion is rough from there.
No separate long-range electric term is added to the phonons, so the splitting of longitudinal from transverse optical modes is missing at Γ and rough near it.


DFT did not finish relaxing ordering F2-1, so its peaks' angles, and their shifts in the learned potential's cell, are for a cell
  that isn't at DFT's minimum.